# Thermal conductivity of the lattice: LiInAgAuI6, polymorph F3

The DFT runs are in VASP (r²SCAN+rVV10).

The nominal charges in LiInAgAuI6 are Li +1, In +3, Ag +1, Au +1 and I -1.

Thermal conductivity of the lattice of polymorph F3, from three-phonon and isotope scattering in the learned potential (phono3py, relaxation times, with the terms between branches)
Polymorph F3 is an ensemble of orderings. The values are for ordering F3-1 (P1, 40 atoms) and ordering F3-32 (P1, 40 atoms), which stand for 73% and 25% of its weight at 300 K, each for itself and for any uncalculated orderings that are assigned to it. Its values are their averages with those weights, scaled to add up to one, at every temperature, and a spread is their weighted standard deviation. Each is a periodic ordering, so disorder within a crystal isn't included.
| T (K) | Mean over directions (W/(m K)) | Share from coherence between branches | Spread among orderings |
| --- | --- | --- | --- |
| 100 | 0.278 | 32% | 0.024 |
| 200 | 0.202 | 53% | 0.012 |
| 300 | 0.177 | 64% | 0.0082 |
| 600 | 0.154 | 79% | 0.0047 |
| 900 | 0.149 | 85% | 0.0033 |

At 300 K, in W/(m K)
| Mean | Error bar | Along a in ordering F3-1 | Along b in ordering F3-1 | Along c in ordering F3-1 | Mean with 30 nm grains |
| --- | --- | --- | --- | --- | --- |
| 0.177 | ±0.003 | 0.236 | 0.166 | 0.160 | 0.168 |

Sources of the error bar of ordering F3-1, added in quadrature
| Source | Arithmetic | Change (W/(m K)) |
| --- | --- | --- |
| Mesh, carried on to an endless one | (0.182 − 0.182)/(∛(160/48) − 1) | 0.000 |
| Range of the constants | 0.179 − 0.182 | −0.003 |
| The potential against DFT, in the particle part | 0.069 × (0.99²/0.99^3.5 − 1) | 0.001 |
| The potential against DFT, in the coherence | 0.113 × (1/√0.99 − 1) | 0.001 |

The conductivity of ordering F3-1 by mesh, at 300 K in W/(m K)
| Run | Wave vectors | Of those, on the line through Γ along the cell's longest repeat | Along that repeat | Along a | Along b | Along c | Mean | Largest share of the particle part in one mode and its images |
| --- | --- | --- | --- | --- | --- | --- | --- | --- |
| Main | 160 | 2 | 0.160 | 0.236 | 0.166 | 0.160 | 0.182 | 3% |
| Second run | 189 | 3 | 0.172 | 0.235 | 0.165 | 0.172 | 0.186 | 3% |

Diffusivity κ/C and effusivity √(κC) of ordering F3-1, from the mean conductivity and the harmonic heat capacity
| T (K) | κ (W/(m K)) | C (MJ/(m³ K)) | Diffusivity (mm²/s) | Effusivity (W √s/(m² K)) |
| --- | --- | --- | --- | --- |
| 100 | 0.292 | 0.928 | 0.314 | 520 |
| 300 | 0.182 | 1.11 | 0.164 | 450 |
| 600 | 0.157 | 1.14 | 0.138 | 420 |

The modes of ordering F3-1 at 300 K, with medians weighted by the heat carried as particles
| Median frequency (THz) | Speed (km/s) | Lifetime (ps) | Mean free path (nm) |
| --- | --- | --- | --- |
| 0.5 | 0.70 | 5.0 | 3.2 |

Anharmonicity of ordering F3-1
| T (K) | Width ÷ frequency, capped at 100%, mean by heat capacity | Heat capacity in overdamped modes | Anharmonic share of the rms force |
| --- | --- | --- | --- |
| 100 | 2.4% | 0.0% | 23% |
| 300 | 6.8% | 0.0% | 40% |
| 600 | 13.5% | 0.0% | 64% |

The potential's forces over r²SCAN+rVV10's, in a shaken cell of ordering F3-1
| Part | Ratio | Rms miss |
| --- | --- | --- |
| Harmonic | 0.99 | 5% |
| Anharmonic | 0.99 | 18% |

Limits and warnings
The bar is the mean's alone, and covers the mesh and the range of the third-order constants, but those constants weren't tested against DFT for ordering F3-32. It doesn't cover the harmonic supercell's size, four-phonon scattering, the shift of frequencies with temperature or defects, which may matter more.
The error bar is the weighted mean of the orderings' own, which are 0.003 for ordering F3-1 and 0.002 for ordering F3-32.

The formula for the coherence counts beating within one layer, chain or molecular unit as flow, even where no force joins that unit to the next. So it can overstate the conductivity across weak bonds, and with it the mean, which the bar doesn't cover.
In ordering F3-1 40% of the rms force at 300 K isn't harmonic, so its values at that temperature and above are rough.
In ordering F3-32 48% of the rms force at 300 K isn't harmonic, so its values at that temperature and above are rough.
For Ag in ordering F3-32 45% of the rms force isn't harmonic at 100 K, so that element's motion is rough from there.
No separate long-range electric term is added to the phonons, so the splitting of longitudinal from transverse optical modes is missing at Γ and rough near it.
The values are for a perfect crystal, and assume that the phase survives at each temperature.

Wall time and hardware
The test of anharmonicity, the third-order constants and phono3py's three runs, in the learned potential, for ordering F3-1 (40 atoms in the cell): 1,906 s on one H100 and 20 CPU cores, both shared with up to five other calculations.
The test of anharmonicity, the third-order constants and phono3py's three runs, in the learned potential, for ordering F3-32 (40 atoms in the cell): 3,399 s on one H100 and 20 CPU cores, both shared with up to five other calculations.
Three self-consistent points with forces in r²SCAN+rVV10 (VASP, without symmetry), for ordering F3-1 (40 atoms in the cell): 81 min on 60 CPU cores.
The test of anharmonicity, the third-order constants and phono3py's three runs, in the learned potential, again for ordering F3-1, with 189 wave vectors on the finest mesh: 2,858 s on one H100 and 20 CPU cores, both shared with up to five other calculations.

These are the first run's values. A later calculation replaces them, with sampled wave vectors in place of the mesh and damped
  oscillators in place of Lorentzian lines. The Lorentzians overstate the terms between branches, most of all when hot, which the
  bars here don't cover.

Further known sources of error: the mesh of k-points or wave vectors; the Lorentzian lines, which overstate the terms between branches.
